# Carrier masses: Mg5Sb4S2O9, polymorph F1

The nominal charges in Mg5Sb4S2O9 are Mg +2, Sb +3, S -2 and O -2.

Band edges (VASP, r²SCAN without spin–orbit coupling; interpolated by BoltzTraP2)
| State | Share that it stands for at 300 K | k-points | Valence top (eV) | Conduction bottom (eV) | Gap (eV) | Fit's miss at held-out points (meV) |
| --- | --- | --- | --- | --- | --- | --- |
| F1-1 | 1.00 | 210 | 2.961 | 5.577 | 2.616 | 0.8 |

Effective masses at 300 K and a net doping of 10¹⁷ per cm³, in mₑ (BoltzTraP2; the conductivity mass is the harmonic mean of three perpendicular axes; k and [u v w], a lattice direction within 8°, refer to the cell that was run, which may be oblique and unlike the conventional one, and directions in round brackets are Cartesian in its frame; ± is the largest change with a tenth of the k-points left out)
| State | Carriers | Edge's character in the run that relaxed the cell | Edge at k | Valleys there, with spin | Band's width (eV) | Conductivity mass | Lightest | Heaviest | Density-of-states mass |
| --- | --- | --- | --- | --- | --- | --- | --- | --- | --- |
| F1-1 | holes | O p 36%, S p 31%, Sb s 16%, Sb p 12% | (0.5, 0.5, 0) | 2 | 0.38 | 1.62 ± 0.01 | 0.87 along [2 0 −1] | 3.0 along (0.07, 0.88, 0.47) | 1.8 |
| F1-1 | electrons | Sb p 41%, O p 31% | (0.5, 0, 0.167), in a valley that is flat to 6 meV as far as (0.5, 0, 0) | 2 | 0.46 | 2.42 ± 0.18 | 1.5 along [0 1 0] | 9.6 along (−0.03, −0.06, 1.00) | 4.3 |

The undoped crystal, with the gap for atoms at rest widened by 1.41 eV, as the dielectric-dependent hybrid of r²SCAN widens it
| State | T (K) | Gap (eV) | N_c (per cm³) | N_v (per cm³) | Carriers of each kind (per cm³) |
| --- | --- | --- | --- | --- | --- |
| F1-1 | 300 | 4.03 | 2.2×10²⁰ | 6.0×10¹⁹ | 1.7×10⁻¹⁴ |
| F1-1 | 600 | 4.03 | 6.5×10²⁰ | 2.1×10²⁰ | 4500 |
| F1-1 | 900 | 4.03 | 1.1×10²¹ | 5.0×10²⁰ | 3.9×10⁹ |

The doped crystal at 300 K with one time between collisions (none for a conductivity mass over 3, and no Hall factor across an axis with such a mass)
| State | Carriers | Hall factor at 10¹⁷, for a field along the lightest, middle and heaviest axes |
| --- | --- | --- |
| F1-1 | holes | none, none, 1.00 |
| F1-1 | electrons | none, none, 0.98 |

No mobility from the Boltzmann equation
For holes and electrons: It would need the static permittivity and the elastic constants of this cell from DFT.

Wall time and hardware
VASP, r²SCAN, the density and the bands at 210 k-points, with their fit; 20 atoms; 1103 s on 16 CPUs (Intel Xeon)
BoltzTraP2, four fits of the bands with their transport sums; 20 atoms; 14 s on 4 CPUs (Intel Xeon @ 2.80GHz)
BoltzTraP2, one fit with the sums for the Hall factor; 20 atoms; 8 s on 16 CPUs (AMD EPYC)
